# Excerpts of the magnetic runs: Er3Al4O4F13 (part 1 of 3)

The nominal charges in Er3Al4O4F13 are Er +3, Al +3, O -2 and F -1.

Starting structure, polymorph S2, as r²SCAN+rVV10 relaxed it
atoms  volume (Å³ an atom)
48     12.123

Our DFT code, linear response in r²SCAN+U, polymorph S2, in a first state, with U in = Er 4.0 eV, cell repeated 2×1×1
Crystal: 96 atoms, lattice volume = 1163.828 Å³
The response gave no U.

Mean energy of the shell's filled levels (eV), polymorph S2, and the U at which r²SCAN+U meets HSE06: U in + (HSE06 − at U in) / (at U in + 1 − at U in)
element  measured from                      HSE06  at U in  at U in + 1  U (eV)
Er       the mean of the filled F p levels  0.588  -0.031   -0.575       2.86

Our DFT code, linear response in r²SCAN+U, polymorph S2, in the lowest state of the search below, with U in = Er 2.86 eV, cell repeated 2×1×1
Crystal: 96 atoms, lattice volume = 1163.828 Å³
Er (atom 42 and its equivalents): n₀ = 10.9972, χ₀ = -0.0124 eV⁻¹, χ = -0.0124 eV⁻¹, U = 0.458 eV
Er (atom 43 and its equivalents): n₀ = 10.9916, χ₀ = -0.0103 eV⁻¹, χ = -0.0101 eV⁻¹, U = 1.740 eV
Er (atom 44 and its equivalents): n₀ = 10.9957, χ₀ = -0.0113 eV⁻¹, χ = -0.0112 eV⁻¹, U = 1.051 eV
Er (atom 45 and its equivalents): n₀ = 10.9987, χ₀ = -0.0123 eV⁻¹, χ = -0.0122 eV⁻¹, U = 0.721 eV
Er (atom 46 and its equivalents): n₀ = 10.9907, χ₀ = -0.0101 eV⁻¹, χ = -0.0099 eV⁻¹, U = 1.888 eV
Er (atom 47 and its equivalents): n₀ = 10.9971, χ₀ = -0.0121 eV⁻¹, χ = -0.0120 eV⁻¹, U = 0.707 eV

Mean energy of the shell's filled levels (eV), polymorph S2, and the U at which r²SCAN+U meets HSE06: U in + (HSE06 − at U in) / (at U in + 1 − at U in)
element  measured from                      HSE06  at U in  at U in + 1  U (eV)
Er       the mean of the filled F p levels  0.588  0.591    0.045        2.87

U by element, polymorph S2. The U used comes from the state before the last search, as the mean over that element's sites, and the last column is how far it moves when recalculated in that search's lowest state
element  U used (eV)  from              change (eV)
Er       2.86         matched to HSE06  0.01

Occupation-matrix control in r²SCAN+U, polymorph S2, Er with 11 electrons: 62 of 63 starts converged, and the lowest 34 end within 1 meV an ion of each other.
  
above lowest (eV an ion)  gap (eV)  moments (μB)
0.0000                    4.40      Er |m| 2.96 to 2.96

The routes to the ground state at that U, polymorph S2. Each is named for its start, which the run is free to leave. The fillings tried have the nominal charge's count of electrons, or one within an electron of it. Where none of them beat the state that the search began with, an element's lowest filling is that state's
route                          E (eV)         gap (eV)  moments (μB)
lowest of all                  -102612.65798  4.406     Er +2.96,-2.96,-2.96,+2.96,-2.96,-2.96
each element's lowest filling  -102612.65776  4.402     Er +2.96,+2.96,+2.96,+2.96,+2.96,+2.96
Our code's search              -102612.65798  4.406     Er +2.96,-2.96,-2.96,+2.96,-2.96,-2.96
U-ramping                      not converged            none

Unlike fillings after relaxation of the cell and atoms in r²SCAN+U+D4, polymorph S2. The spin orders are calculated on filling 2
state      atoms  volume (Å³ an atom)  space group  E (eV)         gap (eV)  moments (μB)
filling 1  48     12.376               P1           -102615.52472  4.23      Er +2.96,+2.96,+2.96,+2.97,+2.96,+2.96
filling 2  48     12.376               P1           -102615.52481  4.229     Er +2.96,+2.96,+2.96,+2.97,+2.96,+2.96
filling 3  48     12.375               P1           -102609.75081  2.502     Er +0.99,+2.96,+0.99,+2.97,+2.96,+0.99

The same in HSE06+D4, polymorph S2
state      E (eV)         gap (eV)  moments (μB)
filling 2  -102466.81468  5.992     Er +2.96,+2.96,+2.96,+2.97,+2.96,+2.96
filling 3  -102462.30131  4.948     Er +0.99,+2.96,+0.99,+2.97,+2.96,+0.99

The primitive cell to which the supercells and wavevectors below refer, and its spins, polymorph S2
a =   5.0739  -0.0061  -0.0053  (Å; length 5.074)
b =  -1.0432   9.7704   0.0104  (Å; length 9.826)
c =  -2.3700  -0.8792  11.9863  (Å; length 12.250)
element  fractional position   moment (μB)
Er       0.0597 0.3302 0.0378  +2.96
Er       0.6559 0.2320 0.4648  +2.96
Er       0.3984 0.3108 0.8033  +2.96
Er       0.0082 0.8269 0.0312  +2.96
Er       0.6663 0.7311 0.4686  +2.96
Er       0.4407 0.8090 0.7941  +2.96

Collinear spin orders in r²SCAN+U, polymorph S2, with the occupation matrices held (which in tests changed such energies by up to about a third): the lowest 14 of 38, each against parallel spins in its own supercell (rows of the matrix on the primitive cell)
supercell    spins         above parallel (meV a primitive cell)  gap (eV)
101/010/002  uuuduudddudd  -0.262                                 4.24
200/010/001  udddddduuuuu  -0.259                                 4.24
110/020/001  uuduuudduddd  -0.256                                 4.24
110/020/001  udduuuduuddd  -0.255                                 4.24
101/011/002  ududuudududd  -0.254                                 4.24
110/020/001  uudddddduuuu  -0.253                                 4.24
101/010/002  uduudddudduu  -0.253                                 4.24
110/020/001  uudduddduudu  -0.252                                 4.24
110/020/001  uudududuudud  -0.252                                 4.24
110/020/001  uudududdudud  -0.252                                 4.24
110/020/001  uddududuudud  -0.251                                 4.24
110/020/001  udddudduuudu  -0.249                                 4.24
200/010/001  uddududuudud  -0.248                                 4.24
100/010/001  uddudd        -0.196                                 4.23

The order that is called the lowest from here on, polymorph S2
uuuduudddudd in 101/010/002







The lowest order after its own relaxation in r²SCAN+U+D4, polymorph S2. A supercell has its own k-mesh, so this energy doesn't compare with the primitive cell's
state         atoms  volume (Å³ an atom)  space group  E (eV)         gap (eV)  moments (μB)
lowest order  96     12.376               P1           -205231.05103  4.238     Er |m| 2.96 to 2.97



Our DFT code, the run with spin–orbit coupling, polymorph S2. Fully relativistic potentials give this energy a zero of its own.
  R²SCAN+U gives a shell that isn't half full too little orbital moment, in an f shell by several times, so its orbital and total
  moments here are unreliable
Magnetization: |M| = 0.0000 μB,  M = (-0.0000, -0.0000, +0.0000) μB
E sigma→0 (E₀):  -204956.713543 eV
--- Hubbard shell moments (per corrected site; Tr N in electrons; μ in μ_B) ---
  shell 0 (Er): Tr N=10.9972  μ_S=(+2.9022, -0.0001, -0.0000)  μ_L=(+0.9729, -0.0021, +0.0001)  μ=(+3.8751, -0.0022, +0.0001)
  shell 1 (Er): Tr N=10.9914  μ_S=(+2.9047, +0.0003, -0.0000)  μ_L=(+0.9715, +0.0067, -0.0002)  μ=(+3.8762, +0.0071, -0.0002)
  shell 2 (Er): Tr N=10.9957  μ_S=(+2.9038, +0.0001, -0.0001)  μ_L=(+0.9752, +0.0024, -0.0012)  μ=(+3.8790, +0.0025, -0.0013)
  shell 3 (Er): Tr N=10.9988  μ_S=(-2.9017, -0.0004, -0.0001)  μ_L=(-0.9704, -0.0070, -0.0014)  μ=(-3.8722, -0.0073, -0.0015)
  shell 4 (Er): Tr N=10.9904  μ_S=(-2.9055, -0.0004, -0.0001)  μ_L=(-0.9715, -0.0078, -0.0013)  μ=(-3.8770, -0.0082, -0.0014)
  (the other shells' lines are left out)

Our DFT code, high-frequency dielectric response in HSE06, polymorph S2
The run left the spins that it started with, so it sets no share of exact exchange, and the final method is HSE06+D4.

The calculations on polymorph S2 stopped here
The hybrid's relaxation didn't end.

Starting structure, polymorph S26, as r²SCAN+rVV10 relaxed it
atoms  volume (Å³ an atom)
24     12.941

Our DFT code, linear response in r²SCAN+U, polymorph S26, in a first state, with U in = Er 4.0 eV, cell repeated 2×1×1
Crystal: 48 atoms, lattice volume = 621.149 Å³
Er (atom 21 and its equivalents): n₀ = 10.9884, χ₀ = -0.0088 eV⁻¹, χ = -0.0086 eV⁻¹, U = 3.059 eV
Er (atom 22 and its equivalents): n₀ = 10.9963, χ₀ = -0.0104 eV⁻¹, χ = -0.0102 eV⁻¹, U = 1.313 eV
Er (atom 23 and its equivalents): n₀ = 10.9893, χ₀ = -0.0090 eV⁻¹, χ = -0.0087 eV⁻¹, U = 2.734 eV

Mean energy of the shell's filled levels (eV), polymorph S26, and the U at which r²SCAN+U meets HSE06: U in + (HSE06 − at U in) / (at U in + 1 − at U in)
element  measured from                      HSE06  at U in  at U in + 1  U (eV)
Er       the mean of the filled F p levels  0.523  -0.094   -0.636       2.86

Our DFT code, linear response in r²SCAN+U, polymorph S26, in the lowest state of the search below, with U in = Er 2.86 eV, cell repeated 2×1×1
Crystal: 48 atoms, lattice volume = 621.149 Å³
Er (atom 21 and its equivalents): n₀ = 10.9912, χ₀ = -0.0103 eV⁻¹, χ = -0.0101 eV⁻¹, U = 1.822 eV
Er (atom 22 and its equivalents): n₀ = 11.0002, χ₀ = -0.0124 eV⁻¹, χ = -0.0123 eV⁻¹, U = 0.709 eV
Er (atom 23 and its equivalents): n₀ = 10.9921, χ₀ = -0.0106 eV⁻¹, χ = -0.0104 eV⁻¹, U = 1.570 eV

Mean energy of the shell's filled levels (eV), polymorph S26, and the U at which r²SCAN+U meets HSE06: U in + (HSE06 − at U in) / (at U in + 1 − at U in)
element  measured from                      HSE06  at U in  at U in + 1  U (eV)
Er       the mean of the filled F p levels  0.523  0.53     -0.017       2.87

U by element, polymorph S26. The U used comes from the state before the last search, as the mean over that element's sites, and the last column is how far it moves when recalculated in that search's lowest state
element  U used (eV)  from              change (eV)
Er       2.86         matched to HSE06  0.01

Occupation-matrix control in r²SCAN+U, polymorph S26, Er with 11 electrons: 63 of 63 starts converged, and the lowest 58 end within 1 meV an ion of each other.
  
above lowest (eV an ion)  gap (eV)  moments (μB)
0.0000                    4.78      Er |m| 2.96 to 2.96

The routes to the ground state at that U, polymorph S26. Each is named for its start, which the run is free to leave. The fillings tried have the nominal charge's count of electrons, or one within an electron of it. Where none of them beat the state that the search began with, an element's lowest filling is that state's
route                          E (eV)         gap (eV)  moments (μB)
lowest of all                  -51306.14456   4.778     Er -2.96,-2.96,+2.96
each element's lowest filling  -51306.14431   4.773     Er +2.96,+2.96,+2.96
Our code's search              -51306.14456   4.778     Er -2.96,-2.96,+2.96
U-ramping                      not converged            none

The state that goes on, after relaxation of the cell and atoms in r²SCAN+U+D4, polymorph S26
state      atoms  volume (Å³ an atom)  space group  E (eV)        gap (eV)  moments (μB)
filling 1  24     13.204               P1           -51307.49963  4.596     Er +2.96,+2.96,+2.96

The primitive cell to which the supercells and wavevectors below refer, and its spins, polymorph S26
a =   5.2775   0.0044   0.0099  (Å; length 5.278)
b =  -1.2460   7.8214  -0.0253  (Å; length 7.920)
c =  -1.4834  -2.9392   7.6820  (Å; length 8.358)
element  fractional position   moment (μB)
Er       0.5929 0.2298 0.3027  +2.96
Er       0.0386 0.4503 0.0695  +2.96
Er       0.5246 0.5494 0.7947  +2.96

Collinear spin orders in r²SCAN+U, polymorph S26, with the occupation matrices held (which in tests changed such energies by up to about a third): the lowest 14 of 34, each against parallel spins in its own supercell (rows of the matrix on the primitive cell)
supercell    spins   above parallel (meV a primitive cell)  gap (eV)
100/010/001  uud     -0.241                                 4.60
100/020/001  uudddu  -0.240                                 4.60
101/010/002  uudddu  -0.211                                 4.60
101/011/002  uudddu  -0.211                                 4.60
200/010/001  uddduu  -0.192                                 4.60
110/020/001  uddduu  -0.191                                 4.60
100/011/002  uddduu  -0.178                                 4.60
100/010/002  uddduu  -0.178                                 4.60
100/010/002  uuuddd  -0.136                                 4.60
100/011/002  uuuddd  -0.136                                 4.60
100/011/002  uuuddu  -0.120                                 4.60
200/010/001  uuuddd  -0.108                                 4.60
110/020/001  uuuddd  -0.107                                 4.60
100/010/002  uudddu  -0.104                                 4.60

The order that is called the lowest from here on, polymorph S26
uud in 100/010/001

Heisenberg fit, E = −Σ J s·s′ over pairs of unit spins within 7.0 Å, polymorph S26: 34 orders, rms energy 0.123 meV, rms miss of an order that is left out 0.001 meV
pair   distance (Å)  pairs a cell  J (meV)  error (meV)
Er–Er  3.59–3.59     1             -0.064   0.000
Er–Er  3.86–3.86     1             0.011    0.000
Er–Er  3.88–3.88     1             -0.005   0.000
Er–Er  4.15–4.15     1             0.020    0.000
Er–Er  4.19–4.19     1             -0.052   0.000
Er–Er  5.28–5.28     3             -0.000   0.000
Er–Er  5.46–5.46     1             0.000    0.000
Er–Er  5.59–5.59     2             0.000    0.000
Er–Er  5.90–5.90     1             -0.000   0.000
Er–Er  5.92–5.92     1             0.000    0.000
Er–Er  5.99–5.99     1             -0.000   0.000
Er–Er  6.69–6.69     1             -0.000   0.000
Er–Er  6.77–6.77     1             0.000    0.000
Er–Er  6.79–6.79     1             0.000    0.000
Er–Er  6.94–6.94     1             -0.000   0.000

Our DFT code, HSE06, polymorph S26, the lowest order, run in supercell 100/020/001
Crystal: 48 atoms, lattice volume = 633.793 Å³
Magnetization: 6.0000 μB (196.0000 up, 190.0000 down)
Absolute magnetization: 18.0866 μB (∫|ρ↑−ρ↓|, with the PAW one-centre terms)
E sigma→0 (E₀):  -102460.692135 eV

Our DFT code, HSE06, polymorph S26, a rival (uudddu in 100/020/001), run in supercell 100/020/001
Crystal: 48 atoms, lattice volume = 633.793 Å³
Magnetization: 0.0000 μB (193.0000 up, 193.0000 down)
Absolute magnetization: 18.0868 μB (∫|ρ↑−ρ↓|, with the PAW one-centre terms)
E sigma→0 (E₀):  -102460.692136 eV

That rival above the lowest order, polymorph S26. It is the closest among the orders that fit one supercell with the lowest, kept their moments before the hybrid and differ from it in the fitted pairs' alignments. The hybrid's difference is rounded to a hundredth of a meV
functional  meV a primitive cell
r²SCAN+U    0.001
HSE06       -0.000

Classical Monte Carlo on the fitted couplings, without anisotropy, polymorph S26. The order parameter m is the root of the spins' share in their strongest wavevector, and the other columns are the largest cell's. χ is from the net moment's mean square with nothing subtracted, so in a cell with a net moment it grows with the cell
T (K)   m, 288 spins  m, 1080 spins  m, 4200 spins  C (k_B a spin)  χ (μB/T a spin)  net moment / saturation  wavevector
0.019   0.849         0.877          0.852          1.07            3.51e+04         0.284                    0 0 0
0.0252  0.799         0.832          0.826          0.96            2.49e+04         0.276                    0 0 0
0.0334  0.770         0.738          0.632          1.01            1.1e+04          0.211                    0 0 0
0.0443  0.733         0.783          0.726          0.95            1.1e+04          0.242                    0 0 0
0.0588  0.645         0.576          0.625          0.89            6.14e+03         0.209                    0 0 0
0.0781  0.621         0.525          0.445          1.09            2.35e+03         0.148                    0 0 0
0.104   0.551         0.420          0.316          1.17            248              0.051                    0 0.2 0
0.138   0.423         0.260          0.149          1.28            44.8             0.025                    0 0.2 0
0.182   0.292         0.173          0.100          0.89            15.1             0.017                    0 0.2 0
0.242   0.241         0.142          0.080          0.72            6.22             0.013                    0 0.3 0

Peaks in that Monte Carlo, polymorph S26
spins  peak of m's variance (K)  maximum of smoothed C (K)  its height (k_B a spin)
288    0.07                      0.128                      1.32
1080   0.04                      0.119                      1.45
4200   0.06                      0.111                      1.55
peak of m's variance for 8 sets of couplings drawn from the fit's errors, each cooled through half as many temperatures, 288 spins (K): 0.05, 0.01, 0.01, 0.07, 0.06, 0.06, 0.02, 0.02
their standard deviation (K): 0.02
m at the lowest temperature (0.00935 K), from the smallest cell to the largest: 0.935, 0.936, 0.933
the largest cell's strongest wavevector at the 27 temperatures below the peak: 0 0 0 at 27
its highest m there: 0.942

The lowest order after its own relaxation in r²SCAN+U+D4, polymorph S26
state         atoms  volume (Å³ an atom)  space group  E (eV)        gap (eV)  moments (μB)
lowest order  24     13.204               P1           -51307.49988  4.597     Er +2.96,+2.96,-2.96



Our DFT code, the run with spin–orbit coupling, polymorph S26. Fully relativistic potentials give this energy a zero of its own.
  R²SCAN+U gives a shell that isn't half full too little orbital moment, in an f shell by several times, so its orbital and total
  moments here are unreliable
Magnetization: |M| = 8.8531 μB,  M = (+8.8531, -0.0003, +0.0003) μB
E sigma→0 (E₀):  -51238.991506 eV
--- Hubbard shell moments (per corrected site; Tr N in electrons; μ in μ_B) ---
  shell 0 (Er): Tr N=10.9909  μ_S=(+2.9044, -0.0003, +0.0000)  μ_L=(+0.9676, -0.0053, -0.0004)  μ=(+3.8720, -0.0056, -0.0004)
  shell 1 (Er): Tr N=10.9997  μ_S=(+2.9002, -0.0001, +0.0003)  μ_L=(+0.9642, -0.0007, +0.0052)  μ=(+3.8645, -0.0008, +0.0054)
  shell 2 (Er): Tr N=10.9917  μ_S=(+2.9052, +0.0001, +0.0000)  μ_L=(+0.9812, +0.0026, +0.0020)  μ=(+3.8864, +0.0027, +0.0020)

Our DFT code, high-frequency dielectric tensor by linear response in HSE06, polymorph S26, and the hybrid's share of exact exchange
  2.220   -0.012    0.025
 -0.012    2.204   -0.003
  0.025   -0.003    2.268
3 / trace = 3 / 6.692 = 0.448

On the structure relaxed in r2SCAN+EpsX+D4, polymorph S26 (24 atoms, P1, 12.958 Å³ an atom). The gaps are between the points of a coarse k-mesh, and so are upper limits
method and order                E (eV)        gap (eV)  net moment (μB)  moments (μB)
r2SCAN+EpsX+D4, lowest order    -51275.58434  10.483    3.0              Er +2.98,+2.98,-2.98
r2SCAN+EpsX+D4, parallel spins  -51275.58418  10.467    9.0              Er +2.98,+2.98,+2.98
HSE06+D4, lowest order          -51233.10708  6.512     3.0              Er +2.96,+2.96,-2.96

The lowest order's own cell after that relaxation, and its moments over 0.3 μB, polymorph S26
a =   5.2261  -0.0044   0.0085  (Å; length 5.226)
b =  -1.2468   7.8007  -0.0295  (Å; length 7.900)
c =  -1.4662  -2.9328   7.6372  (Å; length 8.311)
element  fractional position   moment (μB)
Er       0.5933 0.2271 0.3025  +2.98
Er       0.0387 0.4508 0.0711  +2.98
Er       0.5245 0.5513 0.7944  -2.98

Starting structure, polymorph F2 (state F2-1), as r²SCAN+rVV10 relaxed it
atoms  volume (Å³ an atom)
24     11.373

Our DFT code, linear response in r²SCAN+U, polymorph F2, in a first state, with U in = Er 4.0 eV, cell repeated 2×1×1
Crystal: 48 atoms, lattice volume = 545.884 Å³
Er (atom 21 and its equivalents): n₀ = 10.9940, χ₀ = -0.0097 eV⁻¹, χ = -0.0095 eV⁻¹, U = 1.898 eV
Er (atom 22 and its equivalents): n₀ = 10.9919, χ₀ = -0.0100 eV⁻¹, χ = -0.0098 eV⁻¹, U = 1.573 eV
Er (atom 23 and its equivalents): n₀ = 10.9908, χ₀ = -0.0091 eV⁻¹, χ = -0.0089 eV⁻¹, U = 2.659 eV

Mean energy of the shell's filled levels (eV), polymorph F2, and the U at which r²SCAN+U meets HSE06: U in + (HSE06 − at U in) / (at U in + 1 − at U in)
element  measured from                      HSE06  at U in  at U in + 1  U (eV)
Er       the mean of the filled F p levels  0.371  -0.244   -0.789       2.87

Our DFT code, linear response in r²SCAN+U, polymorph F2, in the lowest state of the search below, with U in = Er 2.87 eV, cell repeated 2×1×1
Crystal: 48 atoms, lattice volume = 545.884 Å³
Er (atom 21 and its equivalents): n₀ = 10.9974, χ₀ = -0.0115 eV⁻¹, χ = -0.0114 eV⁻¹, U = 1.030 eV
Er (atom 22 and its equivalents): n₀ = 10.9955, χ₀ = -0.0120 eV⁻¹, χ = -0.0119 eV⁻¹, U = 0.775 eV
Er (atom 23 and its equivalents): n₀ = 10.9938, χ₀ = -0.0108 eV⁻¹, χ = -0.0106 eV⁻¹, U = 1.563 eV

Mean energy of the shell's filled levels (eV), polymorph F2, and the U at which r²SCAN+U meets HSE06: U in + (HSE06 − at U in) / (at U in + 1 − at U in)
element  measured from                      HSE06  at U in  at U in + 1  U (eV)
Er       the mean of the filled F p levels  0.371  0.38     -0.173       2.89

U by element, polymorph F2. The U used comes from the state before the last search, as the mean over that element's sites, and the last column is how far it moves when recalculated in that search's lowest state
element  U used (eV)  from              change (eV)
Er       2.87         matched to HSE06  0.02

Occupation-matrix control in r²SCAN+U, polymorph F2, Er with 11 electrons: 63 of 63 starts converged, and the lowest 62 end within 1 meV an ion of each other.
  
above lowest (eV an ion)  gap (eV)  moments (μB)
0.0000                    3.80      Er |m| 2.96 to 2.96

The routes to the ground state at that U, polymorph F2. Each is named for its start, which the run is free to leave. The fillings tried have the nominal charge's count of electrons, or one within an electron of it. Where none of them beat the state that the search began with, an element's lowest filling is that state's
route                          E (eV)         gap (eV)  moments (μB)
lowest of all                  -51306.40431   3.803     Er +2.96,+2.96,+2.96
each element's lowest filling  -51306.4043    3.806     Er +2.96,+2.96,+2.96
Our code's search              -51306.40431   3.803     Er +2.96,+2.96,+2.96
U-ramping                      not converged            none

The state that goes on, after relaxation of the cell and atoms in r²SCAN+U+D4, polymorph F2
state      atoms  volume (Å³ an atom)  space group  E (eV)        gap (eV)  moments (μB)
filling 1  24     11.585               P1           -51307.90742  3.608     Er +2.96,+2.96,+2.96

The primitive cell to which the supercells and wavevectors below refer, and its spins, polymorph F2
a =   4.8584   0.0122  -0.0194  (Å; length 4.858)
b =  -0.2662   7.2657   0.0010  (Å; length 7.271)
c =  -2.2665  -0.9178   7.8850  (Å; length 8.255)
element  fractional position   moment (μB)
Er       0.3857 0.3514 0.4286  +2.96
Er       0.3458 0.8154 0.8332  +2.96
Er       0.2677 0.8484 0.3723  +2.96

Collinear spin orders in r²SCAN+U, polymorph F2, with the occupation matrices held (which in tests changed such energies by up to about a third): the lowest 14 of 38, each against parallel spins in its own supercell (rows of the matrix on the primitive cell)
supercell    spins         above parallel (meV a primitive cell)  gap (eV)
200/010/001  uuuddd        -0.003                                 3.62
400/010/001  uuuuuuuuuddd  -0.002                                 3.62
110/020/001  uddduu        0.002                                  3.62
103/011/004  uuuuuddduddd  0.005                                  3.62
100/010/004  uuuuuuuuuddd  0.006                                  3.61
100/020/001  uddduu        0.006                                  3.62
101/010/002  ududud        0.008                                  3.62
101/010/002  uuuddd        0.009                                  3.62
103/011/004  uuududududdd  0.013                                  3.62
100/010/002  uuuddd        0.013                                  3.61
100/011/002  uudddu        0.013                                  3.62
101/011/002  uudddu        0.014                                  3.62
101/011/002  uddduu        0.014                                  3.62
100/020/001  uuuddd        0.016                                  3.62

The order that is called the lowest from here on, polymorph F2
uuu in 100/010/001
It lies 0.003 meV a primitive cell above uuuddd in 200/010/001, and is taken because a near-tie goes to the earlier supercell in a fixed list, and to parallel spins.

Heisenberg fit, E = −Σ J s·s′ over pairs of unit spins within 7.0 Å, polymorph F2: 38 orders, rms energy 0.024 meV, rms miss of an order that is left out 0.005 meV
pair   distance (Å)  pairs a cell  J (meV)         error (meV)
Er–Er  3.65–3.65     1             0.009           0.001
Er–Er  3.73–3.75     2             0.004           0.001
Er–Er  4.55–4.55     2             0.003           0.001
Er–Er  4.86–4.86     3             -0.000          0.000
Er–Er  5.34–5.34     1             not determined
Er–Er  5.41–5.41     1             not determined
Er–Er  5.58–5.58     1             not determined
Er–Er  5.66–5.66     1             not determined
Er–Er  5.68–5.68     1             not determined
Er–Er  5.81–5.81     1             not determined
Er–Er  5.91–5.91     1             not determined
Er–Er  6.20–6.20     1             not determined
Er–Er  6.32–6.32     1             not determined
Er–Er  6.56–6.58     2             not determined
Er–Er  6.65–6.65     1             not determined
Er–Er  6.77–6.77     1             not determined

Our DFT code, HSE06, polymorph F2, the lowest order, run in supercell 100/010/001
Crystal: 24 atoms, lattice volume = 278.048 Å³
Magnetization: 9.0000 μB (101.0000 up, 92.0000 down)
Absolute magnetization: 9.0453 μB (∫|ρ↑−ρ↓|, with the PAW one-centre terms)
E sigma→0 (E₀):  -51230.125247 eV

Our DFT code, HSE06, polymorph F2, a rival (udu in 100/010/001), run in supercell 100/010/001
Crystal: 24 atoms, lattice volume = 278.048 Å³
Magnetization: 3.0000 μB (98.0000 up, 95.0000 down)
Absolute magnetization: 9.0454 μB (∫|ρ↑−ρ↓|, with the PAW one-centre terms)
E sigma→0 (E₀):  -51230.125225 eV

That rival above the lowest order, polymorph F2. It is the closest among the orders that fit one supercell with the lowest, kept their moments before the hybrid and differ from it in the fitted pairs' alignments. The hybrid's difference is rounded to a hundredth of a meV
functional  meV a primitive cell
r²SCAN+U    0.020
HSE06       0.020
other orders that lie below that rival in r²SCAN+U and weren't run in HSE06: 17, the nearest within 0.002 meV of the lowest

No Monte Carlo for polymorph F2, as the fit doesn't determine the couplings: the orders' rms energy is under a tenth of a meV
range of the orders' energies, a spin, over k_B (K): 0.192

The lowest order after its own relaxation in r²SCAN+U+D4, polymorph F2
state         atoms  volume (Å³ an atom)  space group  E (eV)        gap (eV)  moments (μB)
lowest order  24     11.585               P1           -51307.90742  3.608     Er +2.96,+2.96,+2.96



Our DFT code, the run with spin–orbit coupling, polymorph F2. Fully relativistic potentials give this energy a zero of its own.
  R²SCAN+U gives a shell that isn't half full too little orbital moment, in an f shell by several times, so its orbital and total
  moments here are unreliable
Magnetization: |M| = 8.8534 μB,  M = (+8.8534, +0.0001, -0.0003) μB
E sigma→0 (E₀):  -51239.242942 eV
--- Hubbard shell moments (per corrected site; Tr N in electrons; μ in μ_B) ---
  shell 0 (Er): Tr N=10.9970  μ_S=(+2.9019, +0.0000, +0.0000)  μ_L=(+0.9673, -0.0010, +0.0008)  μ=(+3.8692, -0.0009, +0.0008)
  shell 1 (Er): Tr N=10.9955  μ_S=(+2.9024, +0.0000, -0.0000)  μ_L=(+0.9668, +0.0012, -0.0010)  μ=(+3.8692, +0.0012, -0.0010)
  shell 2 (Er): Tr N=10.9937  μ_S=(+2.9035, +0.0000, -0.0001)  μ_L=(+0.9676, +0.0005, -0.0013)  μ=(+3.8711, +0.0005, -0.0013)

Our DFT code, high-frequency dielectric tensor by linear response in HSE06, polymorph F2, and the hybrid's share of exact exchange
  2.354   -0.035    0.008
 -0.035    2.450   -0.020
  0.008   -0.020    2.437
3 / trace = 3 / 7.242 = 0.414

On the structure relaxed in r2SCAN+EpsX+D4, polymorph F2 (24 atoms, P1, 11.31 Å³ an atom). The gaps are between the points of a coarse k-mesh, and so are upper limits
method and order              E (eV)        gap (eV)  net moment (μB)  moments (μB)
r2SCAN+EpsX+D4, lowest order  -51278.40667  10.245    9.0              Er +2.98,+2.98,+2.98
HSE06+D4, lowest order        -51233.23336  5.503     9.0              Er +2.96,+2.96,+2.96

The lowest order's own cell after that relaxation, and its moments over 0.3 μB, polymorph F2
a =   4.8024   0.0163  -0.0224  (Å; length 4.803)
b =  -0.2569   7.2283  -0.0034  (Å; length 7.233)
c =  -2.2463  -0.9201   7.8293  (Å; length 8.197)
element  fractional position   moment (μB)
Er       0.3838 0.3522 0.4282  +2.98
Er       0.3462 0.8147 0.8331  +2.98
Er       0.2668 0.8495 0.3720  +2.98

Starting structure, polymorph F3 (state F3-1), as r²SCAN+rVV10 relaxed it
atoms  volume (Å³ an atom)
48     11.952

Our DFT code, linear response in r²SCAN+U, polymorph F3, in a first state, with U in = Er 4.0 eV, cell repeated 2×1×1
Crystal: 96 atoms, lattice volume = 1147.437 Å³
Er (atom 42 and its equivalents): n₀ = 10.9964, χ₀ = -0.0104 eV⁻¹, χ = -0.0103 eV⁻¹, U = 1.190 eV
Er (atom 43 and its equivalents): n₀ = 10.9929, χ₀ = -0.0096 eV⁻¹, χ = -0.0095 eV⁻¹, U = 1.644 eV
Er (atom 44 and its equivalents): n₀ = 10.9885, χ₀ = -0.0087 eV⁻¹, χ = -0.0085 eV⁻¹, U = 2.793 eV
Er (atom 45 and its equivalents): n₀ = 10.9921, χ₀ = -0.0100 eV⁻¹, χ = -0.0099 eV⁻¹, U = 1.578 eV
Er (atom 46 and its equivalents): n₀ = 10.9920, χ₀ = -0.0099 eV⁻¹, χ = -0.0098 eV⁻¹, U = 1.615 eV
Er (atom 47 and its equivalents): n₀ = 10.9904, χ₀ = -0.0087 eV⁻¹, χ = -0.0084 eV⁻¹, U = 2.801 eV

Mean energy of the shell's filled levels (eV), polymorph F3, and the U at which r²SCAN+U meets HSE06: U in + (HSE06 − at U in) / (at U in + 1 − at U in)
element  measured from                      HSE06  at U in  at U in + 1  U (eV)
Er       the mean of the filled F p levels  0.675  0.052    -0.493       2.86

Our DFT code, linear response in r²SCAN+U, polymorph F3, in the lowest state of the search below, with U in = Er 2.86 eV, cell repeated 2×1×1
Crystal: 96 atoms, lattice volume = 1147.437 Å³
Er (atom 42 and its equivalents): n₀ = 11.0003, χ₀ = -0.0126 eV⁻¹, χ = -0.0125 eV⁻¹, U = 0.669 eV
Er (atom 43 and its equivalents): n₀ = 10.9963, χ₀ = -0.0115 eV⁻¹, χ = -0.0114 eV⁻¹, U = 0.917 eV
Er (atom 44 and its equivalents): n₀ = 10.9913, χ₀ = -0.0103 eV⁻¹, χ = -0.0101 eV⁻¹, U = 1.600 eV
Er (atom 45 and its equivalents): n₀ = 10.9958, χ₀ = -0.0122 eV⁻¹, χ = -0.0121 eV⁻¹, U = 0.820 eV
Er (atom 46 and its equivalents): n₀ = 10.9956, χ₀ = -0.0120 eV⁻¹, χ = -0.0119 eV⁻¹, U = 0.821 eV
Er (atom 47 and its equivalents): n₀ = 10.9932, χ₀ = -0.0101 eV⁻¹, χ = -0.0099 eV⁻¹, U = 1.661 eV

U by element, polymorph F3. The U used comes from the state before the last search, as the mean over that element's sites, and the last column is how far it moves when recalculated in that search's lowest state
element  U used (eV)  from              change (eV)
Er       2.86         matched to HSE06  no usable value

Occupation-matrix control in r²SCAN+U, polymorph F3, Er with 11 electrons: 63 of 63 starts converged, and the lowest 31 end within 1 meV an ion of each other.
  
above lowest (eV an ion)  gap (eV)  moments (μB)
0.0000                    4.44      Er |m| 2.95 to 2.97

The routes to the ground state at that U, polymorph F3. Each is named for its start, which the run is free to leave. The fillings tried have the nominal charge's count of electrons, or one within an electron of it. Where none of them beat the state that the search began with, an element's lowest filling is that state's
route                          E (eV)         gap (eV)  moments (μB)
lowest of all                  -102612.31935  4.442     Er +2.96,+2.96,+2.96,+2.97,-2.96,+2.95
each element's lowest filling  -102612.31912  4.443     Er +2.96,+2.96,+2.96,+2.97,+2.96,+2.95
Our code's search              -102612.31561  4.431     Er +2.96,+2.95,-2.96,+2.97,+2.96,-2.95
U-ramping                      not converged            none

Unlike fillings after relaxation of the cell and atoms in r²SCAN+U+D4, polymorph F3. The spin orders are calculated on filling 1
state      atoms  volume (Å³ an atom)  space group  E (eV)         gap (eV)  moments (μB)
filling 1  48     12.21                P1           -102615.20958  4.25      Er +2.96,+2.96,+2.96,+2.97,+2.96,+2.95
filling 2  48     12.207               P1           -102615.20667  4.25      Er +2.96,+2.96,+2.96,+2.97,+2.96,+2.95
filling 3  48     12.204               P1           -102611.38232  2.447     Er +1.00,+2.96,+2.96,+0.99,+2.96,+2.95
